# X-ray absorption at the K edges: CaNi5Sn3, polymorph S1 (part 1 of 2)

CaNi5Sn3 is treated as an alloy, with no charges.

At a K edge an X-ray lifts a 1s electron into the empty states that have p character at the same atom. The edge's place follows the atom's charge, and its shape the neighbours' arrangement, so it is a fingerprint of the site that needs no long-range order. An electron-loss spectrum at small angles has the same shape.

The hole pulls those states down, so it is put in. For each absorbing site a supercell is converged in r²SCAN at a cutoff of 450 eV, with the atoms held and one electron taken from that atom's 1s shell. With that density held, many more bands are found on a mesh at least as fine, and VASP sums the dipole transitions into the imaginary permittivity ε₂. It prints that multiplied by the factor CH_AMPLIFICATION, and the cross-section is σ = ωε₂V/c, with V the supercell's volume.

A transition's energy is the cost of making the hole, plus the empty level's own energy, which in a metal is counted from the Fermi level. That holds a constant of the absorber's PAW file, so only differences between crystals have meaning. The absorbing atom can have a fuller PAW file than the others, with its hole or without, so one supercell's energy and count of electrons can differ from one absorbing element to the next. The holes are made on sites that are picked to differ in the ground state's core levels and in neighbours, and each stands for the sites that are most like it in both. Quadrupole transitions, spin–orbit coupling, vibrations, multiplets and the hole's lifetime are left out.

Polymorph S1 has the space group P-62m and 18 atoms in its cell. Taken as metals: CaNi5Sn3, CaNi4Sn2, Ni3Sn2, Ca2NiSn2.

For reference, CaNi4Sn2, Ni3Sn2 and Ca2NiSn2 are relaxed in the same way and put through the same calculation. They made up the lowest mixture of competing phases at 0 K in the learned potential of the structure search. DFT may favour another mixture, so a sample that split could hold other phases, with other spectra.

## CaNi5Sn3, polymorph S1

Within 0.02 Å its space group is P-62m, and its cell of 18 atoms has these vectors in Å, which fix x, y and z: a₁ = (0.0000, 0.0000, 4.1997); a₂ = (8.9611, 0.0000, 0.0000); a₃ = (-4.4805, 7.7605, 0.0000). Each atom's number in VASP's tables for this cell (a supercell has its own), its site and its fractional coordinates are:

```
  1 Ca1   0.00000 0.66667 0.33333
  2 Ca1   0.00000 0.33333 0.66667
  3 Ni1   0.50000 0.17175 0.33656
  4 Ni1   0.50000 0.66344 0.83519
  5 Ni1   0.50000 0.16481 0.82825
  6 Ni1   0.50000 0.83519 0.66344
  7 Ni1   0.50000 0.33656 0.17175
  8 Ni1   0.50000 0.82825 0.16481
  9 Ni2   0.00000 0.67229 0.00000
 10 Ni2   0.00000 0.32771 0.32771
 11 Ni2   0.00000 0.00000 0.67229
 12 Ni3   0.50000 0.00000 0.00000
 13 Sn1   0.00000 0.79087 0.79087
 14 Sn1   0.00000 0.20913 0.00000
 15 Sn1   0.00000 0.00000 0.20913
 16 Sn2   0.50000 0.50060 0.00000
 17 Sn2   0.50000 0.00000 0.50060
 18 Sn2   0.50000 0.49940 0.49940
```

| Site | Atoms in the cell | Neighbours (within 1.2 times either atom's nearest, as they are or scaled by covalent radii, with no atom but hydrogen between; a cation among anions lists only those) |
| --- | --- | --- |
| Ca1 | 2 | 9 Ni at 3.01–3.31 Å; 9 Sn at 3.33–3.67 Å; 2 Ca at 4.20 Å |
| Ni1 | 6 | 4 Sn at 2.51–2.61 Å; 5 Ni at 2.55–2.67 Å; 2 Ca at 3.31 Å |
| Ni2 | 3 | 4 Ni at 2.55 Å; 4 Sn at 2.58–2.60 Å; 2 Ca at 3.01 Å |
| Ni3 | 1 | 6 Ni at 2.61 Å; 6 Sn at 2.81 Å |
| Sn1 | 3 | 8 Ni at 2.51–2.81 Å; 2 Ca at 3.67 Å |
| Sn2 | 3 | 6 Ni at 2.54–2.61 Å; 4 Ca at 3.33 Å |

Its holes are made in a supercell of 36 atoms, in which a hole's images lie at least 8.4 Å away. It has no gap, so the electron stays in the cell, at the Fermi level.

A hole in Ca1's 1s shell, on a 4×4×4 mesh. The settings with the hole are below, and then the last cycles without it and with it.

```
ENCUT = 450
LREAL = Auto
NBANDS = 158
ISMEAR = 0
SIGMA = 0.1
NELECT = 283.0
METAGGA = R2SCAN
ICORELEVEL = 2
CLNT = 1
CLN = 1
CLL = 0
CLZ = 1

       N       E                     dE             d eps       ncg     rms          rms(c)
DAV:  18    -0.579680140080E+03   -0.43757E-04   -0.40909E-04  9160   0.139E-01    0.512E-02
DAV:  19    -0.579680138894E+03    0.11859E-05   -0.12491E-04  6210   0.122E-01
   1 F= -.57968014E+03 E0= -.57963731E+03  d E =-.856593E-01
the core state eigenenergies are
   1-  1s  -3976.4408  2s   -413.1408  2p   -333.8869

       N       E                     dE             d eps       ncg     rms          rms(c)
DAV:  24    -0.620925926770E+03    0.58133E-04   -0.46303E-04 11800   0.196E-01    0.131E-01
DAV:  25    -0.620925922694E+03    0.40759E-05   -0.15349E-04  6790   0.126E-01
   1 F= -.62092592E+03 E0= -.62087225E+03  d E =-.107344E+00
```

The transitions use 480 bands on a 5×5×5 mesh, and are amplified 600000 times. These are VASP's rows round the strongest, with the energy in eV on its own scale and ε₂ along xx, yy and zz, cut of the off-diagonal columns, which aren't used:

```
   3962.487195263923      0.467342254418      0.567194273434      0.405736750535
   3962.512162097891      0.446880321811      0.551501806172      0.382572459302
   3962.537128931858      0.436959900480      0.549486598608      0.353275739010
   3962.562095765826      0.461950123177      0.566823609248      0.345071629437
   3962.587062599794      0.505609963950      0.569966990616      0.380541972125
   3962.612029433762      0.547933186592      0.578797385967      0.473281238804
   3962.636996267729      0.566921587506      0.596060079784      0.587400844654
   3962.661963101697      0.526548491963      0.548539129794      0.657143960832
   3962.686929935664      0.440683069208      0.427817707048      0.654576299141
   3962.711896769632      0.370453623966      0.326833920992      0.571499834616
   3962.736863603600      0.359811265195      0.301236802098      0.435234404180
   3962.761830437568      0.406686211240      0.331835569635      0.332990646439
   3962.786797271535      0.460709640978      0.382578986180      0.323342593582
```

In the strongest row the mean of xx, yy and zz is 0.583, so before any further broadening σ = 3962.6 eV × (0.583/600000) × 584 Å³/(ħc = 1973.3 eV Å) = 0.114 Mb, as 1 Å² is 100 Mb. The table's scale differs from the bands' by a constant, and on theirs that row is at 15.49 eV.

With the PAW file's arbitrary constant, the hole changes the energy by (-620.872) − (-579.637) = -41.235 eV, and the lowest empty level is at 7.470 eV, with the Fermi level at 7.470. So on the scale with that constant, which isn't the photon's energy, the transitions begin at -41.234 eV. This site stands for Ca1.

A hole in Ni2's 1s shell, on a 4×4×4 mesh. The settings with the hole are below, and then the last cycles without it and with it.

```
ENCUT = 450
LREAL = Auto
NBANDS = 161
ISMEAR = 0
SIGMA = 0.1
NELECT = 289.0
METAGGA = R2SCAN
ICORELEVEL = 2
CLNT = 2
CLN = 1
CLL = 0
CLZ = 1

       N       E                     dE             d eps       ncg     rms          rms(c)
DAV:  17    -0.575589227203E+03    0.12241E-04   -0.43807E-04  8376   0.116E-01    0.510E-02
DAV:  18    -0.575589228136E+03   -0.93318E-06   -0.55635E-05  3368   0.573E-02
   1 F= -.57558923E+03 E0= -.57554643E+03  d E =-.855879E-01
the core state eigenenergies are
   5-  1s  -8255.3850  2s   -985.1544  2p   -849.1227

       N       E                     dE             d eps       ncg     rms          rms(c)
DAV:  22    -0.977591912955E+03    0.27133E-04   -0.81940E-04  8312   0.824E-01    0.254E-02
DAV:  23    -0.977591921335E+03   -0.83803E-05   -0.16699E-04  4560   0.919E-02
   1 F= -.97759192E+03 E0= -.97754074E+03  d E =-.102364E+00
```

The transitions use 480 bands on a 5×5×5 mesh, and are amplified 3e+06 times. These are VASP's rows round the strongest, with the energy in eV on its own scale and ε₂ along xx, yy and zz, cut of the off-diagonal columns, which aren't used:

```
   8223.899839586638      0.339370585044      0.686148039147      0.259822515500
   8223.926786801107      0.251785407714      0.495184858895      0.194696241423
   8223.953734015573      0.209098493168      0.383009183069      0.162054751573
   8223.980681230041      0.291970743840      0.433409783164      0.206664369680
   8224.007628444508      0.470803835475      0.658424938802      0.335167178129
   8224.034575658976      0.625834058146      0.958305230020      0.517386295318
   8224.061522873442      0.685582589068      1.106493342109      0.646521820135
   8224.088470087911      0.664523778235      0.954911705591      0.608242619773
   8224.115417302379      0.590644017265      0.666361389381      0.432179974251
   8224.142364516845      0.515411548456      0.510784212486      0.260277490425
   8224.169311731313      0.470191259015      0.509639821649      0.169604730434
   8224.196258945780      0.430773114696      0.522108690897      0.147057235053
   8224.223206160248      0.402804215461      0.493731720804      0.166885713854
```

In the strongest row the mean of xx, yy and zz is 0.813, so before any further broadening σ = 8224.1 eV × (0.813/3e+06) × 584 Å³/(ħc = 1973.3 eV Å) = 0.066 Mb, as 1 Å² is 100 Mb. The table's scale differs from the bands' by a constant, and on theirs that row is at 20.30 eV.

With the PAW file's arbitrary constant, the hole changes the energy by (-977.541) − (-575.546) = -401.994 eV, and the lowest empty level is at 7.358 eV, with the Fermi level at 7.359. So on the scale with that constant, which isn't the photon's energy, the transitions begin at -401.995 eV. This site stands for Ni1, Ni2.

A hole in Ni3's 1s shell, on a 4×4×4 mesh. The settings with the hole are below, and then the last cycles without it and with it.

```
ENCUT = 450
LREAL = Auto
NBANDS = 161
ISMEAR = 0
SIGMA = 0.1
NELECT = 289.0
METAGGA = R2SCAN
ICORELEVEL = 2
CLNT = 2
CLN = 1
CLL = 0
CLZ = 1

       N       E                     dE             d eps       ncg     rms          rms(c)
DAV:  26    -0.575580377678E+03   -0.17028E-03   -0.16615E-03  9984   0.297E-01    0.103E-01
DAV:  27    -0.575580342504E+03    0.35174E-04   -0.74466E-05  4136   0.451E-01
   1 F= -.57558034E+03 E0= -.57553748E+03  d E =-.857246E-01
the core state eigenenergies are
   5-  1s  -8255.3274  2s   -985.0025  2p   -848.9782

       N       E                     dE             d eps       ncg     rms          rms(c)
DAV:  19    -0.977713961110E+03   -0.10332E-02   -0.95377E-03  8608   0.330E-01    0.118E-01
DAV:  20    -0.977713934890E+03    0.26221E-04   -0.27571E-04  6136   0.358E-01
   1 F= -.97771393E+03 E0= -.97767080E+03  d E =-.862633E-01
```

The transitions use 480 bands on a 5×5×5 mesh, and are amplified 3e+06 times. These are VASP's rows round the strongest, with the energy in eV on its own scale and ε₂ along xx, yy and zz, cut of the off-diagonal columns, which aren't used:

```
   8225.293161810441      0.307523845460      0.435601812366      0.567297716089
   8225.320099286881      0.271788330239      0.427433043302      0.514603248004
   8225.347036763322      0.256822031135      0.380654316937      0.498288088134
   8225.373974239763      0.301462422273      0.357166551859      0.616409257348
   8225.400911716202      0.439543253311      0.406988873463      0.865262570993
   8225.427849192643      0.617236994711      0.531122067556      0.975730676327
   8225.454786669085      0.705364363336      0.642214106717      0.786126319509
   8225.481724145524      0.647536776505      0.620030868416      0.488632367254
   8225.508661621965      0.536911875394      0.488678251421      0.331349537492
   8225.535599098406      0.474329831379      0.362624567686      0.313191494636
   8225.562536574847      0.448906783982      0.295213934486      0.295269534404
   8225.589474051287      0.410243647126      0.300145915514      0.257118142030
   8225.616411527728      0.344367804870      0.322887668841      0.252791738021
```

In the strongest row the mean of xx, yy and zz is 0.711, so before any further broadening σ = 8225.5 eV × (0.711/3e+06) × 584 Å³/(ħc = 1973.3 eV Å) = 0.0577 Mb, as 1 Å² is 100 Mb. The table's scale differs from the bands' by a constant, and on theirs that row is at 21.69 eV.

With the PAW file's arbitrary constant, the hole changes the energy by (-977.671) − (-575.537) = -402.133 eV, and the lowest empty level is at 7.361 eV, with the Fermi level at 7.358. So on the scale with that constant, which isn't the photon's energy, the transitions begin at -402.131 eV. This site stands for Ni3.

A hole in Sn1's 1s shell, on a 4×4×4 mesh. The settings with the hole are below, and then the last cycles without it and with it.

```
ENCUT = 450
LREAL = Auto
NBANDS = 162
ISMEAR = 0
SIGMA = 0.1
NELECT = 291.0
METAGGA = R2SCAN
ICORELEVEL = 2
CLNT = 3
CLN = 1
CLL = 0
CLZ = 1

       N       E                     dE             d eps       ncg     rms          rms(c)
DAV:  22    -0.574694013430E+03   -0.17676E-04   -0.37028E-04  8685   0.157E-01    0.454E-02
DAV:  23    -0.574694014913E+03   -0.14828E-05   -0.76672E-05  5440   0.703E-02
   1 F= -.57469401E+03 E0= -.57465116E+03  d E =-.857060E-01
the core state eigenenergies are
  25-  1s -29113.7118  2s  -4410.4383  2p  -3964.2460  3s   -852.6458  3p   -705.6217
       3d   -479.3549  4s   -129.8699  4p    -84.9487

       N       E                     dE             d eps       ncg     rms          rms(c)
DAV:  15    -0.317030234272E+03   -0.49524E-04   -0.79843E-04 12575   0.304E-01    0.599E-02
DAV:  16    -0.317030250636E+03   -0.16364E-04   -0.14644E-04  6780   0.124E-01
   1 F= -.31703025E+03 E0= -.31698101E+03  d E =-.984788E-01
```

The transitions use 480 bands on a 5×5×5 mesh, and are amplified 3e+07 times. These are VASP's rows round the strongest, with the energy in eV on its own scale and ε₂ along xx, yy and zz, cut of the off-diagonal columns, which aren't used:

```
  29017.397588829321      0.437496518070      1.069094001847      0.114685355093
  29017.422322304061      0.377846833694      1.028411508885      0.133897804365
  29017.447055778797      0.338416208997      1.018900037278      0.214415717494
  29017.471789253537      0.406103212959      1.147102524176      0.304639963499
  29017.496522728277      0.601492310310      1.498562699879      0.342510286809
  29017.521256203017      0.798890589695      1.903810395023      0.336016317985
  29017.545989677754      0.855459841745      2.085373316504      0.334160347305
  29017.570723152494      0.782898296393      2.017116962969      0.352043077835
  29017.595456627234      0.644232021332      1.753512250109      0.384301567309
  29017.620190101970      0.482909341041      1.356925536835      0.421458421646
  29017.644923576710      0.385627557609      1.057963480902      0.423239879698
  29017.669657051450      0.386480440187      0.970218821772      0.366351443532
  29017.694390526191      0.415713374090      0.979355432746      0.283266922023
```

In the strongest row the mean of xx, yy and zz is 1.09, so before any further broadening σ = 29017.5 eV × (1.09/3e+07) × 584 Å³/(ħc = 1973.3 eV Å) = 0.0313 Mb, as 1 Å² is 100 Mb. The table's scale differs from the bands' by a constant, and on theirs that row is at 10.14 eV.

With the PAW file's arbitrary constant, the hole changes the energy by (-316.981) − (-574.651) = 257.670 eV, and the lowest empty level is at 7.438 eV, with the Fermi level at 7.435. So on the scale with that constant, which isn't the photon's energy, the transitions begin at 257.673 eV. This site stands for Sn1.

A hole in Sn2's 1s shell, on a 4×4×4 mesh. The settings with the hole are below, and then the last cycles without it and with it.

```
ENCUT = 450
LREAL = Auto
NBANDS = 162
ISMEAR = 0
SIGMA = 0.1
NELECT = 291.0
METAGGA = R2SCAN
ICORELEVEL = 2
CLNT = 3
CLN = 1
CLL = 0
CLZ = 1

       N       E                     dE             d eps       ncg     rms          rms(c)
DAV:  32    -0.574714899623E+03    0.15544E-03   -0.11628E-04  5320   0.118E-01    0.896E-02
DAV:  33    -0.574714910683E+03   -0.11061E-04   -0.27990E-04  6504   0.965E-02
   1 F= -.57471491E+03 E0= -.57467210E+03  d E =-.856294E-01
the core state eigenenergies are
  25-  1s -29113.4926  2s  -4410.2222  2p  -3964.0304  3s   -852.4139  3p   -705.3899
       3d   -479.1253  4s   -129.6033  4p    -84.6774

       N       E                     dE             d eps       ncg     rms          rms(c)
DAV:  16    -0.317385679204E+03   -0.12519E-03   -0.12846E-03  9400   0.214E-01    0.573E-02
DAV:  17    -0.317385675718E+03    0.34856E-05   -0.17166E-04  5632   0.114E-01
   1 F= -.31738568E+03 E0= -.31733556E+03  d E =-.100226E+00
```

The transitions use 480 bands on a 5×5×5 mesh, and are amplified 3e+07 times. These are VASP's rows round the strongest, with the energy in eV on its own scale and ε₂ along xx, yy and zz, cut of the off-diagonal columns, which aren't used:

```
  29021.117281357252      0.636021621273      1.259624773306      0.632293246156
  29021.142012815228      0.665110568324      1.212615230150      0.659610389459
  29021.166744273207      0.634155762816      1.172073043707      0.639458676746
  29021.191475731182      0.605779848129      1.111825014367      0.697101598925
  29021.216207189158      0.641111750353      1.087949764674      0.871971395772
  29021.240938647134      0.709829867250      1.147008151172      1.070149100950
  29021.265670105109      0.727899471434      1.150279012653      1.193002354224
  29021.290401563085      0.667165540443      1.004164786742      1.230067705243
  29021.315133021060      0.564697023669      0.821996837316      1.177784988269
  29021.339864479036      0.435854833566      0.717344367626      0.987699929632
  29021.364595937011      0.303366993120      0.711088488656      0.718100596712
  29021.389327394987      0.218188856672      0.791261886148      0.531659569147
  29021.414058852963      0.184207410431      0.891575980878      0.463341139669
```

In the strongest row the mean of xx, yy and zz is 1.02, so before any further broadening σ = 29021.3 eV × (1.02/3e+07) × 584 Å³/(ħc = 1973.3 eV Å) = 0.0293 Mb, as 1 Å² is 100 Mb. The table's scale differs from the bands' by a constant, and on theirs that row is at 13.86 eV.

With the PAW file's arbitrary constant, the hole changes the energy by (-317.336) − (-574.672) = 257.337 eV, and the lowest empty level is at 7.425 eV, with the Fermi level at 7.425. So on the scale with that constant, which isn't the photon's energy, the transitions begin at 257.337 eV. This site stands for Sn2.

## CaNi4Sn2, a competing phase

Within 0.02 Å its space group is I4/mcm, and its cell of 14 atoms has these vectors in Å, which fix x, y and z: a₁ = (-3.8090, 3.8090, 3.8787); a₂ = (3.8090, -3.8090, 3.8787); a₃ = (3.8090, 3.8090, -3.8787). Each atom's number in VASP's tables for this cell (a supercell has its own), its site and its fractional coordinates are:

```
  1 Ca1   0.25000 0.25000 0.00000
  2 Ca1   0.75000 0.75000 0.00000
  3 Ni1   0.47378 0.69610 0.50000
  4 Ni1   0.69610 0.19610 0.22232
  5 Ni1   0.97378 0.47378 0.77768
  6 Ni1   0.30389 0.80389 0.77768
  7 Ni1   0.02622 0.52622 0.22232
  8 Ni1   0.19610 0.97378 0.50000
  9 Ni1   0.80390 0.02622 0.50000
 10 Ni1   0.52622 0.30389 0.50000
 11 Sn1   0.15902 0.34098 0.50000
 12 Sn1   0.34098 0.84098 0.18196
 13 Sn1   0.65902 0.15902 0.81804
 14 Sn1   0.84098 0.65902 0.50000
```

| Site | Atoms in the cell | Neighbours (within 1.2 times either atom's nearest, as they are or scaled by covalent radii, with no atom but hydrogen between; a cation among anions lists only those) |
| --- | --- | --- |
| Ca1 | 2 | 8 Ni at 3.02 Å; 8 Sn at 3.46 Å; 2 Ca at 3.88 Å |
| Ni1 | 8 | 4 Ni at 2.49–2.73 Å; 4 Sn at 2.53–2.61 Å; 2 Ca at 3.02 Å |
| Sn1 | 4 | 8 Ni at 2.53–2.61 Å; 4 Ca at 3.46 Å |

Its holes are made in a supercell of 56 atoms, in which a hole's images lie at least 10.8 Å away. It has no gap, so the electron stays in the cell, at the Fermi level.

A hole in Ca1's 1s shell, on a 4×4×4 mesh. The settings with the hole are below, and then the last cycles without it and with it.

```
ENCUT = 450
LREAL = Auto
NBANDS = 251
ISMEAR = 0
SIGMA = 0.1
NELECT = 451.0
METAGGA = R2SCAN
ICORELEVEL = 2
CLNT = 1
CLN = 1
CLL = 0
CLZ = 1

       N       E                     dE             d eps       ncg     rms          rms(c)
DAV:  13    -0.857996900981E+03    0.21580E-03   -0.13966E-03 11580   0.259E-01    0.500E-02
DAV:  14    -0.857996936103E+03   -0.35122E-04   -0.37821E-04  6660   0.102E-01
   1 F= -.85799694E+03 E0= -.85792140E+03  d E =-.151082E+00
the core state eigenenergies are
   1-  1s  -3976.6452  2s   -413.3386  2p   -334.0852

       N       E                     dE             d eps       ncg     rms          rms(c)
DAV:  22    -0.899210875839E+03    0.36375E-04   -0.63346E-04  8265   0.970E-02    0.119E-01
DAV:  23    -0.899210834270E+03    0.41569E-04   -0.69300E-05  4950   0.960E-02
   1 F= -.89921083E+03 E0= -.89912963E+03  d E =-.162415E+00
```

The transitions use 780 bands on a 4×4×5 mesh, and are amplified 600000 times. These are VASP's rows round the strongest, with the energy in eV on its own scale and ε₂ along xx, yy and zz, cut of the off-diagonal columns, which aren't used:

```
   3964.501432157535      0.335121483443      0.335121483443      0.288618583527
   3964.526478931056      0.295047629169      0.295047629169      0.247761933554
   3964.551525704578      0.279753902665      0.279753902665      0.211429456354
   3964.576572478100      0.307363281570      0.307363281570      0.211320580836
   3964.601619251622      0.364771396880      0.364771396880      0.253292515083
   3964.626666025143      0.410891151786      0.410891151786      0.319124050916
   3964.651712798665      0.411496916986      0.411496916986      0.377880192176
   3964.676759572187      0.375203548419      0.375203548419      0.398048103215
   3964.701806345709      0.328062668496      0.328062668496      0.373985677798
   3964.726853119230      0.285046029835      0.285046029835      0.336061520713
   3964.751899892752      0.250730060827      0.250730060827      0.317674350617
   3964.776946666273      0.230320744094      0.230320744094      0.344321569960
   3964.801993439795      0.222946000771      0.222946000771      0.408166164715
```

In the strongest row the mean of xx, yy and zz is 0.4, so before any further broadening σ = 3964.7 eV × (0.4/600000) × 900 Å³/(ħc = 1973.3 eV Å) = 0.121 Mb, as 1 Å² is 100 Mb. The table's scale differs from the bands' by a constant, and on theirs that row is at 17.51 eV.

With the PAW file's arbitrary constant, the hole changes the energy by (-899.130) − (-857.921) = -41.208 eV, and the lowest empty level is at 7.377 eV, with the Fermi level at 7.380. So on the scale with that constant, which isn't the photon's energy, the transitions begin at -41.211 eV. This site stands for Ca1.

A hole in Ni1's 1s shell, on a 4×4×4 mesh. The settings with the hole are below, and then the last cycles without it and with it.

```
ENCUT = 450
LREAL = Auto
NBANDS = 254
ISMEAR = 0
SIGMA = 0.1
NELECT = 457.0
METAGGA = R2SCAN
ICORELEVEL = 2
CLNT = 2
CLN = 1
CLL = 0
CLZ = 1

       N       E                     dE             d eps       ncg     rms          rms(c)
DAV:  19    -0.853900696615E+03    0.32235E-03   -0.54256E-04 16848   0.676E-01    0.104E-01
DAV:  20    -0.853900695272E+03    0.13434E-05   -0.10648E-04  7308   0.132E-01
   1 F= -.85390070E+03 E0= -.85382512E+03  d E =-.151150E+00
the core state eigenenergies are
   9-  1s  -8255.3573  2s   -985.1069  2p   -849.0769

       N       E                     dE             d eps       ncg     rms          rms(c)
DAV:  18    -0.125597005267E+04   -0.18797E-03   -0.16654E-03 21702   0.767E-01    0.889E-02
DAV:  19    -0.125597004150E+04    0.11169E-04   -0.19915E-04  9387   0.281E-01
   1 F= -.12559700E+04 E0= -.12558914E+04  d E =-.157222E+00
```

The transitions use 780 bands on a 4×4×5 mesh, and are amplified 3e+06 times. These are VASP's rows round the strongest, with the energy in eV on its own scale and ε₂ along xx, yy and zz, cut of the off-diagonal columns, which aren't used:

```
   8223.164121832740      0.218636232202      0.218636232202      0.239418756119
   8223.191097350671      0.237514502151      0.237514502151      0.307492293124
   8223.218072868602      0.233282034279      0.233282034279      0.341071807835
   8223.245048386532      0.223306768913      0.223306768913      0.316112736574
   8223.272023904463      0.255681047498      0.255681047498      0.283249596300
   8223.298999422394      0.330763359547      0.330763359547      0.288609265698
   8223.325974940324      0.372457782857      0.372457782857      0.318591666867
   8223.352950458255      0.334267176059      0.334267176059      0.351028645130
   8223.379925976185      0.267836975179      0.267836975179      0.355712049865
   8223.406901494116      0.245060201068      0.245060201068      0.323953608282
   8223.433877012047      0.286081314316      0.286081314316      0.305609933191
   8223.460852529977      0.344982478337      0.344982478337      0.327799502372
   8223.487828047908      0.346866513448      0.346866513448      0.339131281220
```

In the strongest row the mean of xx, yy and zz is 0.355, so before any further broadening σ = 8223.3 eV × (0.355/3e+06) × 900 Å³/(ħc = 1973.3 eV Å) = 0.0443 Mb, as 1 Å² is 100 Mb. The table's scale differs from the bands' by a constant, and on theirs that row is at 19.56 eV.

With the PAW file's arbitrary constant, the hole changes the energy by (-1255.891) − (-853.825) = -402.066 eV, and the lowest empty level is at 7.317 eV, with the Fermi level at 7.320. So on the scale with that constant, which isn't the photon's energy, the transitions begin at -402.069 eV. This site stands for Ni1.

A hole in Sn1's 1s shell, on a 4×4×4 mesh. The settings with the hole are below, and then the last cycles without it and with it.

```
ENCUT = 450
LREAL = Auto
NBANDS = 255
ISMEAR = 0
SIGMA = 0.1
NELECT = 459.0
METAGGA = R2SCAN
ICORELEVEL = 2
CLNT = 3
CLN = 1
CLL = 0
CLZ = 1

       N       E                     dE             d eps       ncg     rms          rms(c)
DAV:  16    -0.853022233145E+03    0.25069E-05   -0.65079E-04 11448   0.175E-01    0.670E-02
DAV:  17    -0.853022230297E+03    0.28477E-05   -0.19817E-04  7020   0.136E-01
   1 F= -.85302223E+03 E0= -.85294670E+03  d E =-.151059E+00
the core state eigenenergies are
  41-  1s -29113.5108  2s  -4410.2377  2p  -3964.0455  3s   -852.4386  3p   -705.4146
       3d   -479.1488  4s   -129.6452  4p    -84.7207

       N       E                     dE             d eps       ncg     rms          rms(c)
DAV:  17    -0.595628547723E+03    0.63656E-04   -0.11974E-04  5409   0.956E-02    0.342E-02
DAV:  18    -0.595628512635E+03    0.35088E-04   -0.72857E-05  5418   0.818E-02
   1 F= -.59562851E+03 E0= -.59555005E+03  d E =-.156925E+00
```

The transitions use 780 bands on a 4×4×5 mesh, and are amplified 3e+07 times. These are VASP's rows round the strongest, with the energy in eV on its own scale and ε₂ along xx, yy and zz, cut of the off-diagonal columns, which aren't used:

```
  29022.988944451237      0.329681258233      0.329681258233      0.288775727831
  29023.013688222261      0.331152069237      0.331152069237      0.266176591901
  29023.038431993289      0.313601808265      0.313601808265      0.266654173526
  29023.063175764313      0.315638813800      0.315638813800      0.308959549336
  29023.087919535337      0.360932040617      0.360932040617      0.370562434768
  29023.112663306365      0.418621274463      0.418621274463      0.402072143989
  29023.137407077389      0.447196339108      0.447196339108      0.398319526022
  29023.162150848413      0.435926841815      0.435926841815      0.404420308997
  29023.186894619441      0.396710454787      0.396710454787      0.452155192909
  29023.211638390465      0.350773015898      0.350773015898      0.515951815573
  29023.236382161489      0.310958580687      0.310958580687      0.535493426074
  29023.261125932517      0.273542101811      0.273542101811      0.490995013650
  29023.285869703541      0.237857231370      0.237857231370      0.418251101969
```

In the strongest row the mean of xx, yy and zz is 0.431, so before any further broadening σ = 29023.1 eV × (0.431/3e+07) × 900 Å³/(ħc = 1973.3 eV Å) = 0.019 Mb, as 1 Å² is 100 Mb. The table's scale differs from the bands' by a constant, and on theirs that row is at 15.73 eV.

With the PAW file's arbitrary constant, the hole changes the energy by (-595.550) − (-852.947) = 257.397 eV, and the lowest empty level is at 7.360 eV, with the Fermi level at 7.364. So on the scale with that constant, which isn't the photon's energy, the transitions begin at 257.393 eV. This site stands for Sn1.

## Ni3Sn2, a competing phase

Within 0.02 Å its space group is Pnma, and its cell of 20 atoms has these vectors in Å, which fix x, y and z: a₁ = (0.0000, -5.1487, 0.0000); a₂ = (-7.0464, 0.0000, 0.0000); a₃ = (0.0000, 0.0000, -8.0989). Each atom's number in VASP's tables for this cell (a supercell has its own), its site and its fractional coordinates are:

```
  1 Ni1   0.25000 0.09149 0.62739
  2 Ni1   0.75000 0.90851 0.37261
  3 Ni2   0.00450 0.76498 0.62375
  4 Ni2   0.50450 0.23502 0.37625
  5 Ni2   0.99550 0.73502 0.12375
  6 Ni2   0.50450 0.73502 0.12375
  7 Ni2   0.99550 0.23502 0.37625
  8 Ni2   0.49550 0.76498 0.62375
  9 Ni2   0.00450 0.26498 0.87625
 10 Ni1   0.25000 0.59149 0.87261
 11 Ni2   0.49550 0.26498 0.87625
 12 Ni1   0.75000 0.40851 0.12739
 13 Sn1   0.25000 0.43957 0.59610
 14 Sn2   0.25000 0.90304 0.35834
 15 Sn2   0.75000 0.09696 0.64166
 16 Sn2   0.75000 0.59696 0.85834
 17 Sn2   0.25000 0.40304 0.14166
 18 Sn1   0.25000 0.93956 0.90390
 19 Sn1   0.75000 0.56044 0.40390
 20 Sn1   0.75000 0.06043 0.09610
```

| Site | Atoms in the cell | Neighbours (within 1.2 times either atom's nearest, as they are or scaled by covalent radii, with no atom but hydrogen between; a cation among anions lists only those) |
| --- | --- | --- |
| Ni1 | 4 | 5 Sn at 2.47–2.58 Å; 6 Ni at 2.62–2.67 Å |
| Ni2 | 8 | 5 Ni at 2.53–2.67 Å; 6 Sn at 2.59–2.87 Å |
| Sn1 | 4 | 8 Ni at 2.47–2.87 Å; 2 Sn at 3.13 Å |
| Sn2 | 4 | 9 Ni at 2.55–2.69 Å |

Its holes are made in a supercell of 40 atoms, in which a hole's images lie at least 8.7 Å away. It has no gap, so the electron stays in the cell, at the Fermi level.

A hole in Ni1's 1s shell, on a 4×4×4 mesh. The settings with the hole are below, and then the last cycles without it and with it.

```
ENCUT = 450
LREAL = Auto
NBANDS = 174
ISMEAR = 0
SIGMA = 0.1
NELECT = 313.0
METAGGA = R2SCAN
ICORELEVEL = 2
CLNT = 1
CLN = 1
CLL = 0
CLZ = 1

       N       E                     dE             d eps       ncg     rms          rms(c)
DAV:  13    -0.693156965260E+03    0.40838E-03   -0.15316E-03 14950   0.658E-01    0.950E-02
DAV:  14    -0.693156945700E+03    0.19560E-04   -0.19791E-04  7110   0.170E-01
   1 F= -.69315695E+03 E0= -.69309507E+03  d E =-.123744E+00
the core state eigenenergies are
   1-  1s  -8254.3841  2s   -984.1531  2p   -848.1213

       N       E                     dE             d eps       ncg     rms          rms(c)
DAV:  20    -0.109490620838E+04    0.55642E-04   -0.54293E-04 10430   0.666E-01    0.322E-02
DAV:  21    -0.109490622733E+04   -0.18942E-04   -0.34946E-04  8135   0.377E-01
   1 F= -.10949062E+04 E0= -.10948456E+04  d E =-.121294E+00
```

The transitions use 540 bands on a 5×5×5 mesh, and are amplified 3e+06 times. These are VASP's rows round the strongest, with the energy in eV on its own scale and ε₂ along xx, yy and zz, cut of the off-diagonal columns, which aren't used:

```
   8229.646352768195      0.380221726089      0.260916046627      0.572317927305
   8229.673426063981      0.293582882007      0.255896574414      0.438510146255
   8229.700499359766      0.291037933554      0.244855876916      0.350510934188
   8229.727572655549      0.379141887315      0.247661910529      0.338911499167
   8229.754645951334      0.517046212558      0.277987858623      0.411498752030
   8229.781719247119      0.669906741131      0.327472407700      0.565204564381
   8229.808792542903      0.766116148680      0.354666605061      0.711892618066
   8229.835865838688      0.727580365633      0.338651721618      0.737369935195
   8229.862939134473      0.602532563525      0.305080211539      0.632527003779
   8229.890012430256      0.500391084885      0.260424962413      0.490014307330
   8229.917085726041      0.447103019204      0.210804422130      0.409201620178
   8229.944159021827      0.426749087373      0.196121693633      0.388994749402
   8229.971232317610      0.412225502713      0.219033049352      0.378803246634
```

In the strongest row the mean of xx, yy and zz is 0.611, so before any further broadening σ = 8229.8 eV × (0.611/3e+06) × 588 Å³/(ħc = 1973.3 eV Å) = 0.0499 Mb, as 1 Å² is 100 Mb. The table's scale differs from the bands' by a constant, and on theirs that row is at 26.04 eV.

With the PAW file's arbitrary constant, the hole changes the energy by (-1094.846) − (-693.095) = -401.751 eV, and the lowest empty level is at 8.537 eV, with the Fermi level at 8.525. So on the scale with that constant, which isn't the photon's energy, the transitions begin at -401.739 eV. This site stands for Ni1.

A hole in Ni2's 1s shell, on a 4×4×4 mesh. The settings with the hole are below, and then the last cycles without it and with it.

```
ENCUT = 450
LREAL = Auto
NBANDS = 174
ISMEAR = 0
SIGMA = 0.1
NELECT = 313.0
METAGGA = R2SCAN
ICORELEVEL = 2
CLNT = 1
CLN = 1
CLL = 0
CLZ = 1

       N       E                     dE             d eps       ncg     rms          rms(c)
DAV:  24    -0.693158466391E+03    0.18500E-03   -0.44148E-04 19160   0.619E-01    0.651E-02
DAV:  25    -0.693158483188E+03   -0.16796E-04   -0.82177E-05  6760   0.309E-01
   1 F= -.69315848E+03 E0= -.69309658E+03  d E =-.123804E+00
the core state eigenenergies are
   1-  1s  -8254.3386  2s   -984.0907  2p   -848.0600

       N       E                     dE             d eps       ncg     rms          rms(c)
DAV:  20    -0.109504671191E+04   -0.60050E-04   -0.15293E-03 23110   0.128E+00    0.684E-02
DAV:  21    -0.109504669438E+04    0.17533E-04   -0.18508E-04  9295   0.248E-01
   1 F= -.10950467E+04 E0= -.10949858E+04  d E =-.121877E+00
```

The transitions use 540 bands on a 5×5×5 mesh, and are amplified 3e+06 times. These are VASP's rows round the strongest, with the energy in eV on its own scale and ε₂ along xx, yy and zz, cut of the off-diagonal columns, which aren't used:

```
   8220.084830620968      0.310185507236      0.247023945713      0.311021778760
   8220.111892382967      0.254717843693      0.206657102557      0.302386178992
   8220.138954144966      0.268722580721      0.223021191316      0.362205385831
   8220.166015906965      0.400108425470      0.294891350409      0.469417247726
   8220.193077668964      0.589320978381      0.404492599593      0.570515737380
   8220.220139430963      0.708715220236      0.501068414468      0.671231621452
   8220.247201192962      0.694155279383      0.532498100657      0.762374585733
   8220.274262954961      0.594500499100      0.515072027418      0.747963539984
   8220.301324716960      0.485577010241      0.505212296874      0.617034536183
   8220.328386478959      0.417496070264      0.543633205893      0.507403778523
   8220.355448240958      0.399951597024      0.598331165046      0.509079178272
   8220.382510002957      0.402675219886      0.584819233695      0.559161973552
   8220.409571764956      0.409868489083      0.515120495543      0.569064584490
```

In the strongest row the mean of xx, yy and zz is 0.663, so before any further broadening σ = 8220.2 eV × (0.663/3e+06) × 588 Å³/(ħc = 1973.3 eV Å) = 0.0541 Mb, as 1 Å² is 100 Mb. The table's scale differs from the bands' by a constant, and on theirs that row is at 16.48 eV.

With the PAW file's arbitrary constant, the hole changes the energy by (-1094.986) − (-693.097) = -401.889 eV, and the lowest empty level is at 8.531 eV, with the Fermi level at 8.521. So on the scale with that constant, which isn't the photon's energy, the transitions begin at -401.879 eV. This site stands for Ni2.

A hole in Sn1's 1s shell, on a 4×4×4 mesh. The settings with the hole are below, and then the last cycles without it and with it.

```
ENCUT = 450
LREAL = Auto
NBANDS = 175
ISMEAR = 0
SIGMA = 0.1
NELECT = 315.0
METAGGA = R2SCAN
ICORELEVEL = 2
CLNT = 2
CLN = 1
CLL = 0
CLZ = 1

       N       E                     dE             d eps       ncg     rms          rms(c)
DAV:  13    -0.692262636488E+03   -0.35057E-05   -0.12613E-03 12165   0.219E-01    0.797E-02
DAV:  14    -0.692262637692E+03   -0.12031E-05   -0.10718E-04  5500   0.637E-02
   1 F= -.69226264E+03 E0= -.69220073E+03  d E =-.123816E+00
the core state eigenenergies are
  25-  1s -29112.6140  2s  -4409.3305  2p  -3963.1389  3s   -851.5322  3p   -704.5081
       3d   -478.2416  4s   -128.7467  4p    -83.8240

       N       E                     dE             d eps       ncg     rms          rms(c)
DAV:  15    -0.434542320445E+03    0.51746E-04   -0.39110E-04 10785   0.185E-01    0.439E-02
DAV:  16    -0.434542309640E+03    0.10804E-04   -0.92306E-05  5060   0.927E-02
   1 F= -.43454231E+03 E0= -.43448105E+03  d E =-.122523E+00
```

The transitions use 540 bands on a 5×5×5 mesh, and are amplified 3e+07 times. These are VASP's rows round the strongest, with the energy in eV on its own scale and ε₂ along xx, yy and zz, cut of the off-diagonal columns, which aren't used:

```
  29018.881385228440      0.376614388438      0.989527320094      0.321299788674
  29018.906156781031      0.345934317276      0.892546381572      0.347835054050
  29018.930928333626      0.360885030818      0.834819177282      0.437807370061
  29018.955699886221      0.398968251018      0.941256300968      0.560041439280
  29018.980471438816      0.428121851888      1.220153598254      0.668134340138
  29019.005242991407      0.432990745195      1.510573878734      0.719463859031
  29019.030014544001      0.411782308076      1.601027995954      0.680567296484
  29019.054786096596      0.371998960491      1.428096523743      0.571268392020
  29019.079557649191      0.328549197730      1.094924941337      0.484908516253
  29019.104329201782      0.298841555698      0.761218960533      0.479834672064
  29019.129100754377      0.305921407466      0.614553807149      0.521647473236
  29019.153872306972      0.357613477123      0.729006792385      0.558748701521
  29019.178643859566      0.402724959385      0.899492597446      0.573018573179
```

In the strongest row the mean of xx, yy and zz is 0.898, so before any further broadening σ = 29019.0 eV × (0.898/3e+07) × 588 Å³/(ħc = 1973.3 eV Å) = 0.0259 Mb, as 1 Å² is 100 Mb. The table's scale differs from the bands' by a constant, and on theirs that row is at 11.63 eV.
